# A search for the first reaction for F2-1: SrMnAg2I8

Its self-consistent runs, the preliminary ones and those for corrections included. Energies and band edges depend on the cutoff and k-points, and different programs and functionals share no zero
| Program | Functional | Cutoff (eV) | Cell | Å³/atom | k-points | Energy (eV) | Pressure (GPa) | Largest force (eV/Å) |
| --- | --- | --- | --- | --- | --- | --- | --- | --- |
| VASP | r2scan+rvv10 (spin) | 500 | Ag4I4 | 34.133 | 8 | −174.39023 |  | 0.0677 |
| VASP | r2scan+rvv10 | 600 | Ag4I4 | 32.154 | 4 | −174.52111 | 0.019 | 0.0137 |
| VASP | r2scan+rvv10 | 600 | Ag4I4 | 32.154 | 16 | −174.55672 | −0.106 | 0.0187 |
| VASP | r2scan+rvv10 (spin) | 500 | Mn1I2 | 36.923 | 12 | −67.12734 |  | 0.0437 |
| VASP | r2scan+rvv10 (spin) | 600 | Mn1I2 | 33.829 | 7 | −67.17642 | −0.027 | 0.0048 |
| VASP | r2scan+rvv10 (spin) | 600 | Mn1I2 | 33.783 | 7 | −67.17637 | −0.005 | 0.0010 |
| VASP | r2scan+rvv10 (spin) | 500 | Mn2I4 | 33.783 | 13 | −134.33515 |  | 0.0160 |
| VASP | r2scan+rvv10 (spin) | 500 | Mn1I2 | 33.783 | 14 | −67.16608 |  | 0.0039 |
| VASP | r2scan+rvv10 (spin) | 500 | Mn1I2 | 33.783 | 12 | −67.16227 |  | 0.0032 |
| VASP | r2scan+rvv10 (spin) | 500 | Mn2I4 | 33.783 | 7 | −134.33690 |  | 0.0056 |
| VASP | r2scan+rvv10 (spin) | 500 | Mn2I4 | 33.783 | 16 | −134.33542 |  | 0.0162 |
| VASP | r2scan+rvv10 (spin) | 600 | Mn1I2 | 33.783 | 31 | −67.17980 | −0.011 | 0.0030 |
| VASP | r2scan+rvv10 (spin) | 500 | Sr4I8 | 43.413 | 6 | −296.23889 |  | 0.0494 |
| VASP | r2scan+rvv10 | 600 | Sr4I8 | 42.576 | 5 | −296.23438 | −0.005 | 0.0043 |
| VASP | r2scan+rvv10 | 600 | Sr4I8 | 42.576 | 15 | −296.26948 | −0.051 | 0.0083 |
| VASP | r2scan+rvv10 (spin) | 500 | C18Sr1 | 9.718 | 10 | −197.78503 |  | 0.1435 |
| VASP | r2scan+rvv10 | 600 | C18Sr1 | 9.677 | 10 | −197.89493 | 0.060 | 0.0164 |
| VASP | r2scan+rvv10 | 600 | C18Sr1 | 9.677 | 36 | −197.85025 | −0.129 | 0.0175 |
| VASP | r2scan+rvv10 (spin) | 500 | Ag2I4 | 38.207 | 13 | −135.80937 |  | 0.0800 |
| VASP | r2scan+rvv10 | 600 | Ag2I4 | 34.764 | 10 | −135.93161 | −0.004 | 0.0144 |
| VASP | r2scan+rvv10 | 600 | Ag2I4 | 34.999 | 10 | −135.89574 | −0.051 | 0.0079 |
| VASP | r2scan+rvv10 | 600 | Ag2I4 | 34.999 | 55 | −135.90634 | −0.094 | 0.0370 |
| VASP | r2scan+rvv10 (spin) | 500 | Mn1I2 | 36.247 | 8 | −67.14317 |  | 0.0378 |
| VASP | r2scan+rvv10 (spin) | 600 | Mn1I2 | 34.317 | 8 | −67.14435 | −0.008 | 0.0014 |
| VASP | r2scan+rvv10 (spin) | 500 | Mn2I4 | 34.317 | 13 | −134.32696 |  | 0.0137 |
| VASP | r2scan+rvv10 (spin) | 500 | Mn1I2 | 34.317 | 10 | −67.16322 |  | 0.0173 |
| VASP | r2scan+rvv10 (spin) | 500 | Mn1I2 | 34.317 | 8 | −67.16293 |  | 0.0169 |
| VASP | r2scan+rvv10 (spin) | 500 | Mn2I4 | 34.317 | 5 | −134.32331 |  | 0.0186 |
| VASP | r2scan+rvv10 (spin) | 500 | Mn1I2 | 34.317 | 10 | −67.15896 |  | 0.0173 |
| VASP | r2scan+rvv10 (spin) | 500 | Mn2I4 | 34.317 | 21 | −134.33127 |  | 0.0126 |
| VASP | r2scan+rvv10 (spin) | 500 | Mn1I2 | 34.317 | 20 | −67.16371 |  | 0.0177 |
| VASP | r2scan+rvv10 (spin) | 600 | Mn1I2 | 34.317 | 28 | −67.17629 | −0.173 | 0.0170 |
| VASP | r2scan+rvv10 (spin) | 500 | I8Sr2 | 44.530 | 7 | −245.36999 |  | 0.0722 |
| VASP | r2scan+rvv10 | 600 | I8Sr2 | 42.942 | 7 | −245.41367 | −0.003 | 0.0056 |
| VASP | r2scan+rvv10 | 600 | I8Sr2 | 42.942 | 31 | −245.41454 | −0.010 | 0.0055 |
